# A search for the first reaction for S11: Sc5Sb2H21

Its self-consistent runs, the preliminary ones and those for corrections included. Energies and band edges depend on the cutoff and k-points, and different programs and functionals share no zero
| Program | Functional | Cutoff (eV) | Cell | Å³/atom | k-points | Energy (eV) | Pressure (GPa) | Largest force (eV/Å) |
| --- | --- | --- | --- | --- | --- | --- | --- | --- |
| VASP | r2scan+rvv10 (spin) | 500 | H2 | 11.780 | 30 | −6.81535 |  | 0.0908 |
| VASP | r2scan+rvv10 | 600 | H2 | 12.342 | 18 | −6.82594 | −0.005 | 0.0026 |
| VASP | r2scan+rvv10 | 600 | H2 | 92.855 | 18 | −6.81724 | 0.263 | 0.1969 |
| VASP | r2scan+rvv10 | 600 | H2 | 10.024 | 6 | −6.82727 | 0.051 | 0.0309 |
| VASP | r2scan+rvv10 | 600 | H2 | 13.000 | 22 | −6.82578 | −0.004 | 0.0021 |
| VASP | r2scan+rvv10 | 600 | H2 | 12.381 | 18 | −6.82589 | 0.002 | 0.0013 |
| VASP | r2scan+rvv10 | 600 | H2 | 12.381 | 75 | −6.82587 | −0.187 | 0.0012 |
| VASP | r2scan+rvv10 (spin) | 500 | Sc6H18 | 7.452 | 7 | −157.78281 |  | 0.0517 |
| VASP | r2scan+rvv10 | 600 | Sc6H18 | 7.340 | 7 | −157.91854 | −0.008 | 0.0097 |
| VASP | r2scan+rvv10 | 600 | Sc6H18 | 7.340 | 24 | −157.90860 | −0.092 | 0.0349 |
| VASP | r2scan+rvv10 | 600 | Sc6H18 | 7.340 | 42 | −157.91564 | −0.067 | 0.0222 |
| VASP | r2scan+rvv10 (spin) | 500 | O8 | 12.975 | 12 | −45.84282 |  | 0.6843 |
| VASP | r2scan+rvv10 (spin) | 600 | O8 | 16.454 | 12 | −46.56325 | 0.070 | 0.0352 |
| VASP | r2scan+rvv10 (spin) | 600 | O8 | 16.393 | 9 | −46.56359 | 0.007 | 0.0042 |
| VASP | r2scan+rvv10 | 500 | O8 | 16.393 | 9 | −40.87265 |  | 0.2181 |
| VASP | r2scan+rvv10 (spin) | 500 | O8 | 16.393 | 9 | −46.54343 |  | 0.1065 |
| VASP | r2scan+rvv10 (spin) | 500 | O8 | 16.393 | 9 | −46.54144 |  | 0.0978 |
| VASP | r2scan+rvv10 (spin) | 500 | O16 | 16.393 | 9 | −93.06973 |  | 0.0946 |
| VASP | r2scan+rvv10 (spin) | 500 | O16 | 16.393 | 10 | −93.08538 |  | 0.0902 |
| VASP | r2scan+rvv10 (spin) | 600 | O8 | 16.393 | 26 | −46.56325 | −0.108 | 0.0045 |
| VASP | r2scan+rvv10 (spin) | 500 | O8 | 12.975 | 24 | −45.84319 |  | 0.6848 |
| VASP | r2scan+rvv10 (spin) | 500 | O8 | 12.975 | 24 | −46.15198 |  | 0.6853 |
| VASP | r2scan+rvv10 (spin) | 500 | O16 | 12.975 | 22 | −92.15458 |  | 0.7489 |
| VASP | r2scan+rvv10 (spin) | 500 | Ti12O22 | 11.303 | 9 | −418.85094 |  | 0.6319 |
| VASP | r2scan+rvv10 (spin) | 600 | Ti12O22 | 11.242 | 9 | −419.09892 | 0.030 | 0.0297 |
| VASP | r2scan+rvv10 | 500 | Ti12O22 | 11.242 | 14 | −418.87488 |  | 0.2518 |
| VASP | r2scan+rvv10 (spin) | 500 | Ti12O22 | 11.242 | 14 | −418.98020 |  | 0.0714 |
| VASP | r2scan+rvv10 (spin) | 500 | Ti12O22 | 11.242 | 14 | −418.98108 |  | 0.0965 |
| VASP | r2scan+rvv10 (spin) | 500 | Ti12O22 | 11.242 | 14 | −418.98106 |  | 0.0879 |
| VASP | r2scan+rvv10 (spin) | 500 | Ti12O22 | 11.242 | 14 | −418.98105 |  | 0.0883 |
| VASP | r2scan+rvv10 (spin) | 500 | Ti12O22 | 11.242 | 14 | −418.98020 |  | 0.0706 |
| VASP | r2scan+rvv10 (spin) | 500 | Ti12O22 | 11.242 | 14 | −418.98020 |  | 0.0704 |
| VASP | r2scan+rvv10 (spin) | 500 | Ti12O22 | 11.242 | 14 | −418.98021 |  | 0.0747 |
| VASP | r2scan+rvv10 (spin) | 600 | Ti12O22 | 11.242 | 48 | −419.09694 | 0.034 | 0.0784 |
| VASP | r2scan+rvv10 (spin) | 500 | Ti4O8 | 10.222 | 16 | −146.40333 |  | 0.0331 |
| VASP | r2scan+rvv10 | 600 | Ti4O8 | 10.145 | 12 | −146.45188 | 0.024 | 0.0082 |
| VASP | r2scan+rvv10 | 600 | Ti4O8 | 10.145 | 39 | −146.45347 | 0.033 | 0.0082 |
| VASP | r2scan+rvv10 (spin) | 500 | Ti8O16 | 10.725 | 8 | −292.72990 |  | 0.1149 |
| VASP | r2scan+rvv10 | 600 | Ti8O16 | 10.644 | 8 | −292.81670 | 0.090 | 0.0225 |
| VASP | r2scan+rvv10 | 600 | Ti8O16 | 10.644 | 24 | −292.81963 | 0.086 | 0.0213 |
| VASP | r2scan+rvv10 (spin) | 500 | Ti2O4 | 10.403 | 15 | −73.14892 |  | 0.0108 |
| VASP | r2scan+rvv10 | 600 | Ti2O4 | 10.331 | 12 | −73.17050 | 0.100 | 0.0048 |
| VASP | r2scan+rvv10 | 600 | Ti2O4 | 10.331 | 42 | −73.17343 | 0.074 | 0.0068 |
| VASP | r2scan+rvv10 (spin) | 500 | Ti1H2 | 7.190 | 30 | −23.39856 |  | 0.0000 |
| VASP | r2scan+rvv10 | 600 | Ti1H2 | 7.049 | 40 | −23.42828 | −0.040 | 0.0000 |
| VASP | r2scan+rvv10 (spin) | 500 | Ti1H2 | 7.049 | 102 | −23.41273 |  | 0.0000 |
| VASP | r2scan+rvv10 | 500 | Ti1H2 | 7.049 | 102 | −23.41273 |  | 0.0000 |
| VASP | r2scan+rvv10 | 600 | Ti1H2 | 7.049 | 405 | −23.43035 | 0.011 | 0.0000 |
| VASP | r2scan+rvv10 (spin) | 500 | Sc16O24 | 11.878 | 4 | −512.31870 |  | 0.0277 |
| VASP | r2scan+rvv10 | 600 | Sc16O24 | 11.799 | 3 | −512.43558 | 0.030 | 0.0024 |
| VASP | r2scan+rvv10 | 600 | Sc16O24 | 11.799 | 8 | −512.43739 | 0.024 | 0.0014 |
| VASP | r2scan+rvv10 (spin) | 500 | Sc6H18 | 7.458 | 8 | −157.75740 |  | 0.0726 |
| VASP | r2scan+rvv10 | 600 | Sc6H18 | 7.334 | 8 | −157.90394 | 0.070 | 0.0066 |
| VASP | r2scan+rvv10 | 600 | Sc6H18 | 7.334 | 28 | −157.92438 | −0.020 | 0.0293 |
| VASP | r2scan+rvv10 | 600 | Sc6H18 | 7.334 | 15 | −157.91675 | 0.012 | 0.0201 |
| VASP | r2scan+rvv10 | 600 | Sc6H18 | 7.334 | 32 | −157.92174 | 0.005 | 0.0222 |
